# Excerpts of the magnetic runs: TiXeO3 (part 3 of 3)

These runs are our DFT code's, and start from VASP's structure. Unless another functional is named they are based on r²SCAN, with a Hubbard U where the polymorph has one.

The nominal charges in TiXeO3 are Ti +4, Xe +2 and O -2.

The lowest order's own cell after that relaxation, and its moments over 0.3 μB, polymorph S36. Some moments turned over or were lost in that relaxation, so this is no longer the lowest order
a =  -7.3957  -0.0003   0.0938  (Å; length 7.396)
b =   0.0077  17.8550   0.3010  (Å; length 17.858)
c =  -1.4406   7.9171 -21.7719  (Å; length 23.211)
element  fractional position   moment (μB)
O        0.1104 0.1505 0.9926  +0.56
O        0.2912 0.6456 0.1182  -0.56
O        0.3879 0.2145 0.8729  +0.56
O        0.0972 0.0805 0.0051  +0.55
O        0.2459 0.5785 0.1276  -0.56
O        0.4054 0.2697 0.8904  +0.56
O        0.5273 0.5875 0.0136  -0.56
O        0.8093 0.4927 0.1212  -0.56
O        0.8929 0.0570 0.8831  +0.56
O        0.6641 0.1233 0.9804  +0.56
O        0.7812 0.4443 0.0974  -0.56
O        0.9515 0.1228 0.8704  +0.56
O        0.0986 0.6383 0.9952  -0.56
O        0.3785 0.7120 0.8749  -0.56
O        0.0866 0.5704 0.9989  -0.56
O        0.4044 0.7663 0.8927  -0.56
O        0.5342 0.0926 0.0115  +0.56
O        0.8819 0.5594 0.8798  -0.56
O        0.6546 0.6211 0.9825  -0.56
O        0.9325 0.6263 0.8677  -0.56

Starting structure, polymorph S4, as r²SCAN+rVV10 relaxed it
atoms  volume (Å³ an atom)
60     22.828

The state that goes on, after relaxation of the cell and atoms in r²SCAN+D4, polymorph S4
state    atoms  volume (Å³ an atom)  space group  E (eV)         gap (eV)  moments (μB)
start 1  60     23.548               P1           -115514.28938  2.282     O |m| 0.00 to 0.57

The primitive cell to which the supercells and wavevectors below refer, and its spins, polymorph S4
a =   7.4317  -0.0006  -0.0855  (Å; length 7.432)
b =   0.0080   8.9870   0.0220  (Å; length 8.987)
c =   0.5583   0.5949  21.1491  (Å; length 21.165)
element  fractional position   moment (μB)
O        0.0462 0.0329 0.0991  +0.57
O        0.5506 0.1577 0.0570  +0.57
O        0.0802 0.6861 0.0697  +0.57
O        0.9524 0.2235 0.8869  +0.57
O        0.1814 0.3589 0.1252  -0.56
O        0.8443 0.3962 0.0595  +0.56

Collinear spin orders in r²SCAN, polymorph S4, with each oxygen molecule as one spin at its centre: the lowest 14 of 38, each against parallel spins in its own supercell (rows of the matrix on the primitive cell)
supercell    spins         above parallel (meV a primitive cell)  gap (eV)
100/010/001  uuuudu        -110.911                               2.28
100/010/001  uuuddu        -109.444                               2.29
100/011/002  uuuududdddud  -109.001                               2.29
101/011/002  uuuudddddduu  -108.795                               2.30
101/011/002  uuudddddduuu  -106.122                               2.29
101/011/002  uuuddddudduu  -103.502                               2.27
101/011/002  uddduuduuudd  -103.276                               2.30
101/010/002  uddduuduuudd  -102.819                               2.30
100/011/002  udddudduuudu  -101.120                               2.29
100/010/001  udduud        -100.745                               2.29
101/011/002  uduudddudduu  -99.728                                2.26
100/011/002  ududdududuud  -98.038                                2.27
100/010/001  uuddud        -92.352                                2.26
101/011/002  uuduuudduddd  -90.643                                2.27

The order that is called the lowest from here on, polymorph S4
uuuudu in 100/010/001


Our DFT code, HSE06, polymorph S4, the lowest order, run in supercell 100/010/001
Crystal: 60 atoms, lattice volume = 1412.862 Å³
Magnetization: 8.0000 μB (232.0000 up, 224.0000 down)
Absolute magnetization: 12.3511 μB (∫|ρ↑−ρ↓|, with the PAW one-centre terms)
E sigma→0 (E₀):  -115269.064527 eV

Our DFT code, HSE06, polymorph S4, a rival (uuuddu in 100/010/001), run in supercell 100/010/001
Crystal: 60 atoms, lattice volume = 1412.862 Å³
Magnetization: 4.0000 μB (230.0000 up, 226.0000 down)
Absolute magnetization: 12.3454 μB (∫|ρ↑−ρ↓|, with the PAW one-centre terms)
E sigma→0 (E₀):  -115269.063326 eV

That rival above the lowest order, polymorph S4. It is the closest among the orders that fit one supercell with the lowest, kept their moments before the hybrid and differ from it in the fitted pairs' alignments. The hybrid's difference is rounded to a hundredth of a meV
functional  meV a primitive cell
r²SCAN      1.467
HSE06       1.200

Classical Monte Carlo on the fitted couplings, without anisotropy, polymorph S4. Those that aren't determined keep the damped fit's own values. The order parameter m is the root of the spins' share in their strongest wavevector, and the other columns are the largest cell's. χ is from the net moment's mean square with nothing subtracted, so in a cell with a net moment it grows with the cell
T (K)  m, 432 spins  m, 1536 spins  m, 2880 spins  C (k_B a spin)  χ (μB/T a spin)  net moment / saturation  wavevector
2      0.682         0.369          0.414          1.40            0.012            0.005                    0.333 0.6 0.5
4.94   0.418         0.280          0.233          1.02            0.0127           0.008                    0.417 0.5 0
6.11   0.345         0.218          0.186          0.87            0.01             0.008                    0.417 0.5 0
8.1    0.313         0.185          0.148          0.95            0.0121           0.010                    0.417 0.5 0.25
10     0.272         0.168          0.134          0.92            0.0118           0.011                    0.417 0.5 0.5

Peaks in that Monte Carlo, polymorph S4
spins  peak of m's variance (K)  maximum of smoothed C (K)  its height (k_B a spin)
432    4.67                      2                          1.13
1536   4.16                      7.03                       1.16
2880   4.65                      2 (the coldest run)        1.40
peak of m's variance for 8 sets of couplings drawn from the fit's errors, each cooled through half as many temperatures, 432 spins (K): 6.81, 17.83, 9.38, 10.52, 15.16, 5.47, 11.47, 13.12
their standard deviation (K): 4.13
m at the lowest temperature (2 K), from the smallest cell to the largest: 0.682, 0.369, 0.414
the largest cell's strongest wavevector at the 4 temperatures below the peak: 0.417 0.5 0.5 at 2; 0.333 0.6 0.5 at 1; 0.417 0.5 0.75 at 1
its highest m there: 0.414, too low to establish an order with one wavevector

The lowest order after its own relaxation in r²SCAN+D4, polymorph S4
state         atoms  volume (Å³ an atom)  space group  E (eV)         gap (eV)  moments (μB)
lowest order  60     23.548               P1           -115513.78721  1.86      O |m| 0.00 to 0.57
runs in which some moments turned over or changed size, to under a third, and which so ended in another state than they started in: this one
runs in which an O₂ molecule lost its spin, a fault of convergence that leaves the energy too high and can make the gap far too small: this one



Our DFT code, the lowest of the runs with spin–orbit coupling, polymorph S4. Fully relativistic potentials give this energy a zero of its own
Magnetization: |M| = 7.9984 μB,  M = (+5.6918, -5.6192, -0.0439) μB
E sigma→0 (E₀):  -115512.021860 eV

Our DFT code, high-frequency dielectric response in HSE06, polymorph S4
The run left the spins that it started with, so it sets no share of exact exchange, and the final method is HSE06+D4.

On the structure relaxed in HSE06+D4, polymorph S4 (60 atoms, P1, 23.506 Å³ an atom). The gaps are between the points of a coarse k-mesh, and so are upper limits
method and order          E (eV)         gap (eV)  net moment (μB)  moments (μB)
HSE06+D4, lowest order    -115277.39213  3.749     4.0              O |m| 0.00 to 0.56
HSE06+D4, parallel spins  -115276.90279  3.494     10.0             O |m| 0.00 to 0.56
runs in which some moments turned over or changed size, to under a third, and which so ended in another state than they started in: the second row
runs in which an O₂ molecule lost its spin, a fault of convergence that leaves the energy too high and can make the gap far too small: the second row

The lowest order's own cell after that relaxation, and its moments over 0.3 μB, polymorph S4. Some moments had turned over or changed size by the relaxation before it, so this isn't the order that the runs started in
a =   7.4005  -0.0014  -0.1008  (Å; length 7.401)
b =   0.0069   8.9337   0.0217  (Å; length 8.934)
c =   0.5145   0.5902  21.3269  (Å; length 21.341)
element  fractional position   moment (μB)
O        0.0522 0.0285 0.0997  +0.56
O        0.5537 0.1353 0.0612  +0.55
O        0.0580 0.6818 0.0727  +0.55
O        0.0195 0.0587 0.0462  +0.56
O        0.9686 0.2342 0.8831  -0.56
O        0.2269 0.3486 0.1254  -0.55
O        0.5902 0.1289 0.1154  +0.56
O        0.8234 0.3932 0.0601  +0.55
O        0.2562 0.3646 0.0706  -0.55
O        0.8244 0.1806 0.8948  -0.55
O        0.8568 0.3927 0.0054  +0.56
O        0.0356 0.6624 0.1277  +0.56

Starting structure, polymorph S5, as r²SCAN+rVV10 relaxed it
atoms  volume (Å³ an atom)
60     22.882

The state that goes on, after relaxation of the cell and atoms in r²SCAN+D4, polymorph S5
state    atoms  volume (Å³ an atom)  space group  E (eV)         gap (eV)  moments (μB)
start 1  60     23.579               P1           -115514.26341  2.276     O |m| 0.00 to 0.57

The primitive cell to which the supercells and wavevectors below refer, and its spins, polymorph S5
a =   7.4315   0.0011   0.0388  (Å; length 7.432)
b =   0.0107   8.9889  -0.0063  (Å; length 8.989)
c =   0.9595   2.6939  21.1817  (Å; length 21.374)
element  fractional position   moment (μB)
O        0.7912 0.2260 0.0248  +0.57
O        0.3976 0.4567 0.1157  +0.57
O        0.1976 0.7793 0.1182  +0.57
O        0.0923 0.3720 0.8866  +0.57
O        0.1347 0.1542 0.1159  +0.57
O        0.0669 0.4690 0.0240  +0.57


The order that is called the lowest from here on, polymorph S5
uuuduudddudd in 100/011/002

Orders of polymorph S5 that are left out of that ranking and of the fit
supercell    spins         above parallel (meV a primitive cell)  why
101/010/002  uuddduuuddud  -3.654                                 The parallel start in this cell ended well above those in other cells.
101/010/002  udduddduuduu  -1005.061                              The parallel start in this cell ended well above those in other cells.
101/010/002  udududdududu  -997.096                               The parallel start in this cell ended well above those in other cells.
101/010/002  uududddduduu  -1005.322                              The parallel start in this cell ended well above those in other cells.





No Monte Carlo for polymorph S5, as the fit doesn't determine the couplings: it misses an order that is left out by over two fifths of the rms energy
range of the orders' energies, a spin, over k_B (K): 18.8

The lowest order after its own relaxation in r²SCAN+D4, polymorph S5. A supercell has its own k-mesh, so this energy doesn't compare with the primitive cell's
state         atoms  volume (Å³ an atom)  space group  E (eV)         gap (eV)  moments (μB)
lowest order  120    23.579               P1           -231028.53025  2.281     O |m| 0.00 to 0.57



Our DFT code, the lowest of the runs with spin–orbit coupling, polymorph S5. Fully relativistic potentials give this energy a zero of its own
Magnetization: |M| = 0.0000 μB,  M = (+0.0000, -0.0000, +0.0000) μB
E sigma→0 (E₀):  -231023.999220 eV

Our DFT code, high-frequency dielectric tensor by linear response in HSE06, polymorph S5, and the hybrid's share of exact exchange
  2.752   -0.012   -0.017
 -0.012    3.203    0.010
 -0.017    0.010    2.214
3 / trace = 3 / 8.169 = 0.367
Our DFT code warned that the k-mesh looks too coarse for this response.

On the structure relaxed in r2SCAN+EpsX+D4, polymorph S5 (120 atoms, P1, 23.113 Å³ an atom). The gaps are between the points of a coarse k-mesh, and so are upper limits
method and order                E (eV)         gap (eV)  net moment (μB)  moments (μB)
r2SCAN+EpsX+D4, lowest order    -230954.32165  5.8       0.0              O |m| 0.00 to 0.57
r2SCAN+EpsX+D4, parallel spins  -230954.3157   5.8       12.0             O |m| 0.00 to 0.57
HSE06+D4, lowest order          -230554.08012  3.453     -2.0             O |m| 0.00 to 0.55
runs in which some moments turned over or changed size, to under a third, and which so ended in another state than they started in: that relaxation; the second row
runs in which an O₂ molecule lost its spin, a fault of convergence that leaves the energy too high and can make the gap far too small: that relaxation; the third row

The lowest order's own cell after that relaxation, and its moments over 0.3 μB, polymorph S5. Some moments turned over or were lost in that relaxation, so this is no longer the lowest order
a =  -7.3753  -0.0007  -0.0378  (Å; length 7.375)
b =   0.0205  17.8020  -0.0570  (Å; length 17.802)
c =  -0.9395   6.2859 -21.1495  (Å; length 22.084)
element  fractional position   moment (μB)
O        0.2020 0.1242 0.9758  +0.57
O        0.5938 0.2857 0.8861  +0.57
O        0.8028 0.4488 0.8803  +0.57
O        0.0909 0.0775 0.0027  +0.57
O        0.9103 0.6277 0.1127  -0.57
O        0.4440 0.2608 0.8922  +0.57
O        0.9326 0.2495 0.9767  +0.57
O        0.0659 0.6412 0.1146  -0.57
O        0.0043 0.2837 0.9278  +0.57
O        0.7880 0.4305 0.9359  +0.57
O        0.2116 0.6255 0.9730  -0.57
O        0.5985 0.7874 0.8855  -0.57
O        0.8059 0.9510 0.8815  -0.57
O        0.0983 0.5797 0.9995  -0.57
O        0.9070 0.1292 0.1141  +0.57
O        0.8526 0.6294 0.8853  -0.57
O        0.4456 0.7664 0.8905  -0.57
O        0.9356 0.7486 0.9746  -0.57
O        0.7180 0.6120 0.9173  -0.57
O        0.0630 0.1415 0.1159  +0.57
O        0.0159 0.7888 0.9296  -0.57
O        0.7910 0.9328 0.9371  -0.57

Starting structure, polymorph S6, as r²SCAN+rVV10 relaxed it
atoms  volume (Å³ an atom)
60     22.886

The state that goes on, after relaxation of the cell and atoms in r²SCAN+D4, polymorph S6
state    atoms  volume (Å³ an atom)  space group  E (eV)         gap (eV)  moments (μB)
start 1  60     23.607               P1           -115514.24975  2.276     O |m| 0.00 to 0.57

The primitive cell to which the supercells and wavevectors below refer, and its spins, polymorph S6
a =   7.4289   0.0007  -0.0381  (Å; length 7.429)
b =  -0.0016   8.9909   0.0290  (Å; length 8.991)
c =  -1.7076  -4.2092  21.2010  (Å; length 21.682)
element  fractional position   moment (μB)
O        0.3190 0.7344 0.0447  +0.57
O        0.2640 0.4151 0.0906  +0.57
O        0.1525 0.0623 0.0606  +0.57
O        0.5691 0.0310 0.0442  +0.57
O        0.8478 0.2848 0.0833  +0.57
O        0.4355 0.6444 0.8658  +0.57


The order that is called the lowest from here on, polymorph S6
uudddddduuuu in 100/011/002


Our DFT code, HSE06, polymorph S6, the lowest order, run in supercell 100/011/002
Crystal: 120 atoms, lattice volume = 2832.798 Å³
Magnetization: 0.0000 μB (456.0000 up, 456.0000 down)
Absolute magnetization: 24.8120 μB (∫|ρ↑−ρ↓|, with the PAW one-centre terms)
E sigma→0 (E₀):  -230538.135792 eV

Our DFT code, HSE06, polymorph S6, a rival (uududu in 100/010/001), run in supercell 100/011/002
Crystal: 120 atoms, lattice volume = 2832.798 Å³
Magnetization: 8.0000 μB (460.0000 up, 452.0000 down)
Absolute magnetization: 24.8012 μB (∫|ρ↑−ρ↓|, with the PAW one-centre terms)
E sigma→0 (E₀):  -230538.134132 eV

That rival above the lowest order, polymorph S6. It is the closest among the orders that fit one supercell with the lowest, kept their moments before the hybrid and differ from it in the fitted pairs' alignments. The hybrid's difference is rounded to a hundredth of a meV
functional  meV a primitive cell
r²SCAN      1.642
HSE06       0.830
other orders that lie below that rival in r²SCAN and weren't run in HSE06: 1, the nearest within 1.286 meV of the lowest

No Monte Carlo for polymorph S6, as the fit doesn't determine the couplings: it misses an order that is left out by over two fifths of the rms energy
range of the orders' energies, a spin, over k_B (K): 20.9

The lowest order after its own relaxation in r²SCAN+D4, polymorph S6. A supercell has its own k-mesh, so this energy doesn't compare with the primitive cell's
state         atoms  volume (Å³ an atom)  space group  E (eV)         gap (eV)  moments (μB)
lowest order  120    23.576               P1           -231028.51142  2.293     O |m| 0.00 to 0.57



Our DFT code, the lowest of the runs with spin–orbit coupling, polymorph S6. Fully relativistic potentials give this energy a zero of its own
Magnetization: |M| = 0.0000 μB,  M = (-0.0000, -0.0000, +0.0000) μB
E sigma→0 (E₀):  -231023.977846 eV

Our DFT code, high-frequency dielectric tensor by linear response in HSE06, polymorph S6, and the hybrid's share of exact exchange
  2.718    0.001   -0.011
  0.001    3.214    0.008
 -0.011    0.008    2.243
3 / trace = 3 / 8.175 = 0.367
Our DFT code warned that the k-mesh looks too coarse for this response.

On the structure relaxed in r2SCAN+EpsX+D4, polymorph S6 (120 atoms, P1, 23.123 Å³ an atom). The gaps are between the points of a coarse k-mesh, and so are upper limits
method and order                E (eV)         gap (eV)  net moment (μB)  moments (μB)
r2SCAN+EpsX+D4, lowest order    -230954.28882  5.8       -12.0            O |m| 0.00 to 0.57
r2SCAN+EpsX+D4, parallel spins  -230954.29886  5.8       16.0             O |m| 0.00 to 0.57
HSE06+D4, lowest order          -230554.50745  3.729     0.0              O |m| 0.00 to 0.55
runs in which some moments turned over or changed size, to under a third, and which so ended in another state than they started in: that relaxation; the first row; the second row
runs in which an O₂ molecule lost its spin, a fault of convergence that leaves the energy too high and can make the gap far too small: that relaxation

The lowest order's own cell after that relaxation, and its moments over 0.3 μB, polymorph S6. Some moments turned over or were lost in that relaxation, so this is no longer the lowest order
a =  -7.3735  -0.0011   0.0427  (Å; length 7.374)
b =  -0.0019  17.8061   0.0808  (Å; length 17.806)
c =   1.7093  -4.7618 -21.1659  (Å; length 21.762)
element  fractional position   moment (μB)
O        0.6803 0.3424 0.9552  +0.57
O        0.8527 0.9961 0.9388  -0.57
O        0.6960 0.8217 0.0021  -0.57
O        0.8711 0.9585 0.8880  -0.57
O        0.4343 0.9942 0.9560  -0.57
O        0.1502 0.1016 0.9176  -0.57
O        0.5702 0.8895 0.1351  -0.57
O        0.4526 0.9745 0.9016  -0.57
O        0.1484 0.1283 0.9721  -0.57
O        0.5522 0.9420 0.1106  -0.57
O        0.6786 0.8426 0.9543  -0.57
O        0.7270 0.6566 0.9135  -0.57
O        0.8542 0.4951 0.9383  +0.57
O        0.6938 0.3208 0.0027  +0.57
O        0.5670 0.6575 0.9108  -0.57
O        0.8713 0.4567 0.8876  +0.57
O        0.4344 0.4943 0.9559  +0.57
O        0.1473 0.6013 0.9172  +0.57
O        0.4533 0.4748 0.9015  +0.57
O        0.1470 0.6282 0.9717  +0.57

Starting structure, polymorph S8, as r²SCAN+rVV10 relaxed it
atoms  volume (Å³ an atom)
60     22.719

The state that goes on, after relaxation of the cell and atoms in r²SCAN+D4, polymorph S8
state    atoms  volume (Å³ an atom)  space group  E (eV)         gap (eV)  moments (μB)
start 1  60     23.493               P1           -115514.25935  2.201     O |m| 0.00 to 0.57

The primitive cell to which the supercells and wavevectors below refer, and its spins, polymorph S8
a =   7.4326  -0.0010  -0.0104  (Å; length 7.433)
b =   0.0051   8.9908   0.0421  (Å; length 8.991)
c =   3.1068   2.8944  21.1028  (Å; length 21.526)
element  fractional position   moment (μB)
O        0.4426 0.7788 0.0804  +0.57
O        0.3514 0.8635 0.8798  +0.57
O        0.1783 0.4373 0.8902  +0.57
O        0.3136 0.5196 0.0211  +0.57
O        0.2750 0.0834 0.1217  +0.57
O        0.2051 0.1053 0.9608  +0.57



Heisenberg fit, E = −Σ J s·s′ over pairs of unit spins within 13.5 Å, polymorph S8: 30 orders, rms energy 111.127 meV, rms miss of an order that is left out 107.339 meV
pair  distance (Å)  pairs a cell  J (meV)         error (meV)
O–O   3.06–3.16     3             not determined
O–O   3.32–3.49     3             not determined
O–O   3.62–3.76     5             not determined
O–O   4.18–4.18     1             not determined
O–O   5.56–5.74     4             not determined
O–O   5.99–6.11     4             not determined
O–O   6.44–6.61     3             not determined
O–O   6.68–6.81     3             not determined
O–O   6.93–7.07     2             not determined
O–O   7.18–7.30     2             not determined
O–O   7.42–7.61     9             not determined
O–O   7.64–7.84     3             not determined
O–O   7.96–7.98     2             not determined
O–O   8.16–8.32     5             not determined
O–O   8.38–8.55     5             not determined
O–O   8.66–8.84     3             not determined
O–O   8.91–9.07     10            not determined
O–O   9.19–9.29     4             not determined
O–O   9.40–9.59     5             not determined
O–O   9.61–9.80     7             not determined
O–O   9.91–10.07    2             not determined
O–O   10.15–10.28   6             not determined
O–O   10.38–10.47   2             not determined
O–O   10.74–10.90   4             not determined
O–O   11.21–11.38   4             not determined
O–O   11.46–11.59   3             not determined
O–O   11.66–11.78   13            not determined
O–O   11.97–12.11   5             not determined
O–O   12.19–12.34   4             not determined
O–O   12.44–12.58   2             not determined
O–O   12.84–12.99   4             not determined
O–O   13.17–13.17   1             not determined
O–O   13.41–13.48   3             not determined
a spin had nearly vanished in some of the runs that this fit was given, which can distort the couplings

Our DFT code, HSE06, polymorph S8, the lowest order, run in supercell 101/010/002
Crystal: 120 atoms, lattice volume = 2819.158 Å³
Magnetization: -8.0000 μB (452.0000 up, 460.0000 down)
Absolute magnetization: 24.8049 μB (∫|ρ↑−ρ↓|, with the PAW one-centre terms)
E sigma→0 (E₀):  -230538.060793 eV

Our DFT code, HSE06, polymorph S8, a rival (uuududdddudu in 101/010/002), run in supercell 101/010/002
Crystal: 120 atoms, lattice volume = 2819.158 Å³
Magnetization: 0.0000 μB (456.0000 up, 456.0000 down)
Absolute magnetization: 24.7997 μB (∫|ρ↑−ρ↓|, with the PAW one-centre terms)
E sigma→0 (E₀):  -230538.061387 eV

That rival above the lowest order, polymorph S8. It is the closest among the orders that fit one supercell with the lowest, kept their moments before the hybrid and differ from it in the fitted pairs' alignments. The hybrid's difference is rounded to a hundredth of a meV
functional  meV a primitive cell
r²SCAN      0.313
HSE06       -0.300

No Monte Carlo for polymorph S8, as the fit doesn't determine the couplings: it misses an order that is left out by over two fifths of the rms energy
range of the orders' energies, a spin, over k_B (K): 493
a spin had nearly vanished in some of the runs, so this range can include the cost of losing it, and not only that of turning spins

The lowest order after its own relaxation in r²SCAN+D4, polymorph S8
state         atoms  volume (Å³ an atom)  space group  E (eV)         gap (eV)  moments (μB)
lowest order  60     23.324               P1           -115514.31748  2.269     O |m| 0.00 to 0.57


Our DFT code, the lowest of the runs with spin–orbit coupling, polymorph S8. Fully relativistic potentials give this energy a zero of its own
Magnetization: |M| = 3.9991 μB,  M = (-0.5482, +3.9426, +0.3852) μB
E sigma→0 (E₀):  -115512.030120 eV

Our DFT code, high-frequency dielectric response in HSE06, polymorph S8
The run left the spins that it started with, so it sets no share of exact exchange, and the final method is HSE06+D4.

On the structure relaxed in HSE06+D4, polymorph S8 (60 atoms, P1, 23.377 Å³ an atom). The gaps are between the points of a coarse k-mesh, and so are upper limits
method and order          E (eV)         gap (eV)  net moment (μB)  moments (μB)
HSE06+D4, lowest order    -115277.39924  3.752     -4.0             O |m| 0.00 to 0.56
HSE06+D4, parallel spins  -115277.34956  3.626     12.0             O |m| 0.00 to 0.56

